# Local structure and the atoms' vibrations: V2CrGeF20, polymorph S168

The nominal charges in V2CrGeF20 are V +5, Cr +6, Ge +4 and F -1.

Local structure and the atoms' vibrations of polymorph S168: near contacts, from the learned potential's harmonic phonons
| Pair | Contacts in the primitive cell | Mean length (Å) | Static variance (Å²) | Thermal σ² at 20 K (Å²) | At 300 K | Range of lengths (Å) | Range of σ² at 300 K |
| --- | --- | --- | --- | --- | --- | --- | --- |
| F–F | 1 | 1.410 | 0.0000 | 0.0019 | 0.0019 | 1.410 to 1.410 | 0.0019 to 0.0019 |
| V–F | 24 | 1.795 | 0.0156 | 0.0021 | 0.0028 | 1.688 to 2.010 | 0.0016 to 0.0055 |
| Cr–F from 1.68 Å | 8 | 1.692 | 0.0001 | 0.0016 | 0.0017 | 1.681 to 1.701 | 0.0017 to 0.0017 |
| Cr–F from 1.97 Å | 4 | 1.987 | 0.0002 | 0.0030 | 0.0048 | 1.970 to 2.004 | 0.0047 to 0.0048 |
| Ge–F | 10 | 1.750 | 0.0060 | 0.0018 | 0.0022 | 1.673 to 1.856 | 0.0015 to 0.0035 |

The atoms' vibrations in S168, where β is the reduced partition function ratio for a nominal isotope one unit heavier than the element's mean mass
| Element | Kinetic energy at 300 K (meV) | Mean force constant (N/m) | 1000 ln β per mass unit at 300 K | At 600 K |
| --- | --- | --- | --- | --- |
| F | 49.80 | 192 | 21.33 | 5.92 |
| V | 54.56 | 760 | 11.75 | 3.33 |
| Cr | 54.60 | 778 | 11.55 | 3.27 |
| Ge | 49.16 | 699 | 5.46 | 1.52 |

Limits and warnings
The motion is harmonic, so the peaks are symmetric. These values have no error bar of their own.
With the force constants interpolated between the supercell's own wave vectors, S168 has imaginary modes down to 0.27i THz, which are left out of any sum that meets them. At q = (0, 1/5, −1/5) in the conventional cell's reciprocal axes, interpolation gives 0.27i THz, and a supercell that holds that wave vector gives 0.22 THz. So that mode is an artefact of the interpolation.
The potential has no spins, so magnetic order, its heat capacity and its coupling to the lattice are left out.
In S168 52% of the rms force at 300 K isn't harmonic, so its values at that temperature and above are rough.
No separate long-range electric term is added to the phonons, so the splitting of longitudinal from transverse optical modes is missing at Γ and rough near it.

Wall time and hardware
The phonons, the pair distributions and the neutron spectra together, in the learned potential, for S168 (48 atoms in the cell): 95 s on one H100 and 20 CPU cores, both shared with up to five other calculations.
